# More states and competing phases in DFT: TaVAu2O6

DFT here is VASP in r²SCAN+rVV10.

S2, as DFT relaxed it:
P21/c; a 5.800, b 5.294, c 17.606, α 90.0, β 99.6, γ 90.0
Ta 4e 0.782 0.884 0.062
V 4e 0.298 0.001 0.598
Au 4e 0.122 0.667 0.247
Au 4e 0.624 0.820 0.745
O 4e 0.318 0.212 0.138
O 4e 0.568 0.836 0.625
O 4e 0.751 0.544 0.997
O 2a 0.000 0.500 0.500
O 4e 0.181 0.621 0.362
O 4e 0.938 0.326 0.874
O 2b 0.500 0.000 0.000
Ta has 6 O at 1.82–2.13 Å; V has 4 O at 1.67–1.79 Å; Au has 2 O at 2.01–2.09 Å.

The relaxation of S2 on the coarser k-mesh, printed by the script:
step   energy/eV  volume/Å³  force/(eV/Å)  pressure/GPa  cycles
   1  -878.28877    530.102        0.4928         0.891      15
   2  -878.33922    532.522        0.0744         0.077      18
   3  -878.34018    533.098        0.0109         0.082      19

VASP's OSZICAR for S2, on the final 5×4×2 k-mesh:
       N       E                     dE             d eps       ncg     rms          rms(c)
DAV:   1    -0.879404797923E+03   -0.87940E+03   -0.12067E+01 15728   0.263E+01    0.829E+01
DAV:   2    -0.880015331842E+03   -0.61053E+00   -0.48153E+00 16968   0.363E+01    0.529E+01
DAV:   3    -0.898606840387E+03   -0.18592E+02   -0.32004E+01 16136   0.128E+02    0.305E+01
DAV:   4    -0.880121594820E+03    0.18485E+02   -0.10495E+01 15808   0.423E+01    0.113E+01
DAV:   5    -0.878984610654E+03    0.11370E+01   -0.23111E+00 16520   0.127E+01    0.643E+00
DAV:   6    -0.878587067100E+03    0.39754E+00   -0.39153E-01 17048   0.617E+00    0.401E+00
DAV:   7    -0.878348173020E+03    0.23889E+00   -0.35641E-01 16568   0.911E+00    0.560E-01
DAV:   8    -0.878370099927E+03   -0.21927E-01   -0.10007E-01 16520   0.371E+00    0.103E+00
DAV:   9    -0.878360365443E+03    0.97345E-02   -0.11536E-02 15440   0.164E+00    0.536E-01
DAV:  10    -0.878359299326E+03    0.10661E-02   -0.45921E-03 15480   0.511E-01    0.396E-01
DAV:  11    -0.878359612547E+03   -0.31322E-03   -0.52293E-04 12960   0.262E-01    0.333E-01
DAV:  12    -0.878358974685E+03    0.63786E-03   -0.49190E-04 13368   0.380E-01    0.151E-01
DAV:  13    -0.878358969528E+03    0.51565E-05   -0.27203E-04 14472   0.849E-02    0.133E-01
DAV:  14    -0.878358935519E+03    0.34010E-04   -0.11188E-05  7008   0.695E-02    0.957E-02
DAV:  15    -0.878358910592E+03    0.24926E-04   -0.56501E-05  9912   0.527E-02    0.545E-02
DAV:  16    -0.878358907883E+03    0.27097E-05   -0.68468E-05 10112   0.403E-02
   1 F= -.87835891E+03 E0= -.87835891E+03  d E =-.139741E-31

S5, as DFT relaxed it:
Cmm2; a 5.789, b 34.793, c 5.259, α 90.0, β 90.0, γ 90.0
Ta 4e 0.000 0.844 0.381
Ta 4e 0.000 0.594 0.616
V 4e 0.500 0.576 0.998
V 4e 0.500 0.826 0.004
Au 4e 0.500 0.749 0.678
Au 2a 0.000 0.000 0.313
Au 4d 0.747 0.000 0.824
Au 4c 0.250 0.750 0.180
Au 2b 0.500 0.000 0.339
O 8f 0.752 0.811 0.172
O 4e 0.500 0.558 0.292
O 4e 0.000 0.876 0.035
O 8f 0.249 0.625 0.498
O 4e 0.500 0.693 0.624
O 8f 0.253 0.939 0.829
O 4e 0.000 0.557 0.369
O 4e 0.500 0.807 0.714
O 4e 0.000 0.626 0.960
Ta has 6 O at 1.81–2.14 Å; V has 4 O at 1.67–1.79 Å; Au has 2 O at 1.98–2.14 Å.

The relaxation of S5 on the coarser k-mesh, printed by the script:
step   energy/eV  volume/Å³  force/(eV/Å)  pressure/GPa  cycles
   1  -878.17547    525.994        0.5475         0.934      14
   2    -878.238    529.494        0.1215         0.032      15
   3  -878.23907    529.483        0.0412         0.049      15
   4  -878.23921    529.675        0.0138        -0.084      18

VASP's OSZICAR for S5, on the final 5×4×2 k-mesh:
       N       E                     dE             d eps       ncg     rms          rms(c)
DAV:   1    -0.878881438824E+03   -0.87888E+03   -0.12060E+01 13172   0.327E+01    0.824E+01
DAV:   2    -0.878873888486E+03    0.75503E-02   -0.24466E+00 14036   0.320E+01    0.524E+01
DAV:   3    -0.893449917051E+03   -0.14576E+02   -0.13847E+01 13764   0.663E+01    0.438E+01
DAV:   4    -0.878776047037E+03    0.14674E+02   -0.24259E+01 12540   0.111E+02    0.711E+00
DAV:   5    -0.878535927956E+03    0.24012E+00   -0.48469E+00 13708   0.139E+01    0.492E+00
DAV:   6    -0.878374517380E+03    0.16141E+00   -0.58611E-01 14220   0.777E+00    0.322E+00
DAV:   7    -0.878315502141E+03    0.59015E-01   -0.76096E-02 13116   0.297E+00    0.222E+00
DAV:   8    -0.878250861343E+03    0.64641E-01   -0.70590E-02 13364   0.390E+00    0.659E-01
DAV:   9    -0.878250254896E+03    0.60645E-03   -0.38596E-02 14492   0.166E+00    0.443E-01
DAV:  10    -0.878251211480E+03   -0.95658E-03   -0.57684E-03 13164   0.121E+00    0.306E-01
DAV:  11    -0.878250548992E+03    0.66249E-03   -0.13321E-03 13884   0.444E-01    0.175E-01
DAV:  12    -0.878250408218E+03    0.14077E-03   -0.62110E-04 13300   0.278E-01    0.564E-02
DAV:  13    -0.878250438394E+03   -0.30176E-04   -0.25479E-04 12108   0.128E-01    0.583E-02
DAV:  14    -0.878250435302E+03    0.30915E-05   -0.15211E-05  5988   0.409E-02
   1 F= -.87825044E+03 E0= -.87825044E+03  d E =-.795032E-27

S7, as DFT relaxed it:
P1; a 5.300, b 5.824, c 17.392, α 85.3, β 87.8, γ 89.9
Ta 0.855 0.684 0.017
Ta 0.292 0.307 0.520
Ta 0.844 0.152 0.147
Ta 0.512 0.777 0.643
V 0.918 0.813 0.485
V 0.497 0.192 0.986
V 0.884 0.267 0.680
V 0.467 0.644 0.179
Au 0.184 0.730 0.831
Au 0.117 0.603 0.332
Au 0.618 0.857 0.329
Au 0.681 0.977 0.830
Au 0.179 0.228 0.840
Au 0.102 0.105 0.336
Au 0.601 0.354 0.330
Au 0.680 0.483 0.830
O 0.108 0.702 0.944
O 0.541 0.326 0.444
O 0.497 0.667 0.082
O 0.405 0.044 0.582
O 0.401 0.543 0.581
O 0.629 0.385 0.211
O 0.634 0.826 0.445
O 0.657 0.946 0.952
O 0.264 0.759 0.718
O 0.619 0.893 0.209
O 0.079 0.133 0.220
O 0.161 0.257 0.722
O 0.199 0.199 0.956
O 0.084 0.567 0.455
O 0.093 0.072 0.456
O 0.656 0.454 0.952
O 0.950 0.917 0.082
O 0.945 0.290 0.585
O 0.951 0.418 0.082
O 0.713 0.007 0.709
O 0.711 0.512 0.708
O 0.166 0.634 0.213
O 0.863 0.789 0.580
O 0.504 0.170 0.082
Ta has 6 O at 1.81–2.17 Å; V has 4 O at 1.67–1.79 Å; Au has 2 O at 1.98–2.13 Å.

The relaxation of S7 on the coarser k-mesh, printed by the script:
step   energy/eV  volume/Å³  force/(eV/Å)  pressure/GPa  cycles
   1  -877.79303    531.416        0.5895         1.251      19
   2  -877.79518    539.243        0.5696         0.283      16
   3  -877.87189    535.438        0.1565        -0.045      14
   4  -877.87412    534.586        0.0518        -0.024      14
   5   -877.8742    534.571        0.0068         0.029      17

VASP's OSZICAR for S7, on the final 5×4×2 k-mesh:
       N       E                     dE             d eps       ncg     rms          rms(c)
DAV:   1    -0.879556962053E+03   -0.87956E+03   -0.12206E+01 19432   0.294E+01    0.826E+01
DAV:   2    -0.880318709829E+03   -0.76175E+00   -0.64449E+00 20560   0.430E+01    0.541E+01
DAV:   3    -0.898316885183E+03   -0.17998E+02   -0.33022E+01 19560   0.135E+02    0.330E+01
DAV:   4    -0.879927648451E+03    0.18389E+02   -0.11033E+01 20032   0.433E+01    0.114E+01
DAV:   5    -0.878092273436E+03    0.18354E+01   -0.41889E+00 19792   0.231E+01    0.268E+00
DAV:   6    -0.878117166257E+03   -0.24893E-01   -0.70478E-01 21424   0.672E+00    0.192E+00
DAV:   7    -0.878107766294E+03    0.94000E-02   -0.10864E-01 20600   0.408E+00    0.129E+00
DAV:   8    -0.878110193163E+03   -0.24269E-02   -0.23906E-02 19960   0.180E+00    0.103E+00
DAV:   9    -0.878106986309E+03    0.32069E-02   -0.54192E-03 20432   0.125E+00    0.681E-01
DAV:  10    -0.878106740956E+03    0.24535E-03   -0.63146E-03 20264   0.817E-01    0.330E-01
DAV:  11    -0.878106340445E+03    0.40051E-03   -0.22106E-03 19336   0.511E-01    0.181E-01
DAV:  12    -0.878106367116E+03   -0.26670E-04   -0.39363E-04 18912   0.181E-01    0.115E-01
DAV:  13    -0.878106352239E+03    0.14877E-04   -0.35028E-05 10248   0.890E-02    0.882E-02
DAV:  14    -0.878106376996E+03   -0.24757E-04   -0.35159E-05  9600   0.840E-02    0.414E-02
DAV:  15    -0.878106371264E+03    0.57324E-05   -0.11626E-04 14864   0.127E-01
   1 F= -.87810637E+03 E0= -.87810637E+03  d E =-.559003E-31

S10, as DFT relaxed it:
P1; a 5.294, b 5.827, c 17.389, α 94.7, β 92.6, γ 90.1
Ta 0.555 0.605 0.015
Ta 0.618 0.728 0.518
Ta 0.576 0.136 0.144
Ta 0.402 0.257 0.642
V 0.992 0.219 0.484
V 0.923 0.099 0.984
V 0.028 0.769 0.678
V 0.943 0.645 0.178
Au 0.721 0.308 0.832
Au 0.303 0.681 0.327
Au 0.800 0.433 0.333
Au 0.223 0.059 0.831
Au 0.737 0.807 0.834
Au 0.298 0.182 0.329
Au 0.800 0.933 0.332
Au 0.236 0.556 0.826
O 0.300 0.586 0.942
O 0.375 0.709 0.441
O 0.913 0.621 0.082
O 0.509 0.994 0.580
O 0.652 0.278 0.718
O 0.789 0.906 0.211
O 0.274 0.211 0.445
O 0.762 0.347 0.952
O 0.203 0.026 0.707
O 0.788 0.400 0.211
O 0.336 0.154 0.215
O 0.744 0.779 0.717
O 0.215 0.088 0.950
O 0.821 0.464 0.455
O 0.821 0.960 0.454
O 0.754 0.838 0.953
O 0.465 0.369 0.079
O 0.970 0.745 0.582
O 0.464 0.869 0.080
O 0.048 0.242 0.580
O 0.196 0.521 0.706
O 0.247 0.652 0.210
O 0.508 0.494 0.580
O 0.919 0.122 0.080
Ta has 5 or 6 O at 1.81–2.17 Å, not counting any longer bonds; V has 4 O at 1.67–1.79 Å; Au has 2 O at 1.99–2.13 Å.
These counts stop at a tight bond cutoff, and leave out longer Ta–O bonds that the coordinates give.

The relaxation of S10 on the coarser k-mesh, printed by the script:
step   energy/eV  volume/Å³  force/(eV/Å)  pressure/GPa  cycles
   1  -877.75817    531.065        0.5677         1.243      16
   2  -877.75528    539.178        0.5533         0.294      23
   3  -877.83501    535.101        0.2423         -0.14      14
   4  -877.83519    533.831        0.1293         0.045      13
   5  -877.83945    534.103        0.0347        -0.006      14

VASP's OSZICAR for S10, on the final 5×4×2 k-mesh:
       N       E                     dE             d eps       ncg     rms          rms(c)
DAV:   1    -0.880777103954E+03   -0.88078E+03   -0.13651E+01 19440   0.375E+01    0.827E+01
DAV:   2    -0.881920365226E+03   -0.11433E+01   -0.10329E+01 20720   0.546E+01    0.553E+01
DAV:   3    -0.899416708854E+03   -0.17496E+02   -0.40484E+01 20048   0.153E+02    0.367E+01
DAV:   4    -0.881341060488E+03    0.18076E+02   -0.11781E+01 20136   0.386E+01    0.142E+01
DAV:   5    -0.878243927292E+03    0.30971E+01   -0.38519E+00 19888   0.236E+01    0.438E+00
DAV:   6    -0.878090656075E+03    0.15327E+00   -0.96773E-01 21296   0.852E+00    0.203E+00
DAV:   7    -0.878086024034E+03    0.46320E-02   -0.14832E-01 20080   0.386E+00    0.126E+00
DAV:   8    -0.878083481582E+03    0.25425E-02   -0.28206E-02 20264   0.210E+00    0.995E-01
DAV:   9    -0.878083394558E+03    0.87024E-04   -0.51356E-03 20128   0.919E-01    0.806E-01
DAV:  10    -0.878080806761E+03    0.25878E-02   -0.10461E-02 20040   0.120E+00    0.308E-01
DAV:  11    -0.878081343942E+03   -0.53718E-03   -0.43524E-03 19864   0.626E-01    0.237E-01
DAV:  12    -0.878081038639E+03    0.30530E-03   -0.75428E-04 18448   0.305E-01    0.176E-01
DAV:  13    -0.878081029502E+03    0.91368E-05   -0.18487E-04 17840   0.132E-01    0.102E-01
DAV:  14    -0.878080979944E+03    0.49558E-04   -0.17505E-04 17072   0.145E-01    0.587E-02
DAV:  15    -0.878080971102E+03    0.88416E-05   -0.41645E-05 10024   0.126E-01
   1 F= -.87808097E+03 E0= -.87808097E+03  d E =-.117200E-82

S24, as DFT relaxed it:
P1; a 5.125, b 5.825, c 17.294, α 85.3, β 87.8, γ 89.1
Ta 0.525 0.555 0.189
Ta 0.217 0.132 0.688
Ta 0.742 0.022 0.314
Ta 0.206 0.600 0.818
V 0.722 0.487 0.680
V 0.145 0.060 0.154
V 0.698 0.948 0.824
V 0.115 0.508 0.352
Au 0.406 0.969 0.502
Au 0.337 0.847 0.998
Au 0.905 0.733 0.503
Au 0.833 0.612 0.995
Au 0.408 0.468 0.512
Au 0.330 0.346 0.006
Au 0.908 0.230 0.506
Au 0.834 0.109 0.998
O 0.334 0.944 0.616
O 0.838 0.701 0.623
O 0.635 0.790 0.250
O 0.802 0.136 0.881
O 0.639 0.291 0.252
O 0.309 0.377 0.890
O 0.310 0.812 0.123
O 0.774 0.570 0.110
O 0.480 0.002 0.389
O 0.402 0.851 0.875
O 0.945 0.758 0.380
O 0.886 0.677 0.877
O 0.433 0.413 0.632
O 0.321 0.318 0.126
O 0.915 0.242 0.627
O 0.851 0.076 0.116
O 0.405 0.500 0.394
O 0.549 0.631 0.756
O 0.038 0.911 0.761
O 0.546 0.130 0.749
O 0.171 0.533 0.256
O 0.941 0.250 0.383
O 0.102 0.034 0.251
O 0.042 0.417 0.745
Ta has 5 or 6 O at 1.81–2.16 Å, not counting any longer bonds; V has 3 or 4 O at 1.63–1.81 Å; Au has 2 O at 1.97–2.16 Å.
These counts stop at a tight bond cutoff, and leave out longer Ta–O and V–O bonds that the coordinates give.

The relaxation of S24 on the coarser k-mesh, printed by the script:
step   energy/eV  volume/Å³  force/(eV/Å)  pressure/GPa  cycles
   1  -877.63541    510.349        0.5873         1.361      37
   2  -877.71607    516.031        0.1563        -0.018      17
   3  -877.71851    515.452        0.0936        -0.108      14
   4  -877.72131    515.364         0.012         0.043      15
   5  -877.90457    515.364         0.096        -0.305      18
   6  -877.90906    514.138         0.023         0.011      14

VASP's OSZICAR for S24, on the final 5×4×2 k-mesh:
       N       E                     dE             d eps       ncg     rms          rms(c)
DAV:   1    -0.880863297198E+03   -0.88086E+03   -0.13327E+01 20312   0.442E+01    0.599E+01
DAV:   2    -0.883107216154E+03   -0.22439E+01   -0.10004E+01 20000   0.551E+01    0.622E+01
DAV:   3    -0.880244789973E+03    0.28624E+01   -0.26100E+01 18144   0.776E+01    0.460E+01
DAV:   4    -0.883821107746E+03   -0.35763E+01   -0.10365E+01 20232   0.431E+01    0.168E+01
DAV:   5    -0.879743339005E+03    0.40778E+01   -0.62483E+00 20440   0.416E+01    0.921E+00
DAV:   6    -0.878194830925E+03    0.15485E+01   -0.12751E+00 20328   0.258E+01    0.585E+00
DAV:   7    -0.878048453610E+03    0.14638E+00   -0.79018E-01 20320   0.642E+00    0.318E+00
DAV:   8    -0.877983777162E+03    0.64676E-01   -0.95850E-02 21024   0.303E+00    0.273E+00
DAV:   9    -0.877948231374E+03    0.35546E-01   -0.54620E-02 20232   0.255E+00    0.191E+00
DAV:  10    -0.877925630007E+03    0.22601E-01   -0.29950E-02 20080   0.236E+00    0.147E+00
DAV:  11    -0.877914463008E+03    0.11167E-01   -0.13596E-02 21072   0.139E+00    0.772E-01
DAV:  12    -0.877909724844E+03    0.47382E-02   -0.99312E-03 20896   0.998E-01    0.506E-01
DAV:  13    -0.877909570288E+03    0.15456E-03   -0.49156E-03 20056   0.499E-01    0.406E-01
DAV:  14    -0.877909425218E+03    0.14507E-03   -0.66374E-04 16736   0.279E-01    0.374E-01
DAV:  15    -0.877909297461E+03    0.12776E-03   -0.24201E-04 16496   0.135E-01    0.268E-01
DAV:  16    -0.877909025685E+03    0.27178E-03   -0.36846E-04 14200   0.289E-01    0.980E-02
DAV:  17    -0.877909071146E+03   -0.45460E-04   -0.59139E-04 17424   0.146E-01    0.508E-02
DAV:  18    -0.877909077057E+03   -0.59111E-05   -0.23750E-05  8856   0.418E-02
   1 F= -.87790908E+03 E0= -.87790908E+03  d E =-.520119E-42

S28, as DFT relaxed it:
Pma2; a 5.830, b 8.626, c 5.327, α 90.0, β 90.0, γ 90.0
Ta 2c 0.250 0.870 0.437
V 2c 0.750 0.807 0.070
Au 2c 0.250 0.491 0.731
Au 2b 0.000 0.500 0.231
O 4d 0.504 0.258 0.228
O 2c 0.750 0.279 0.676
O 2c 0.250 0.258 0.773
O 2a 0.000 0.000 0.537
O 2c 0.250 0.000 0.088
Ta has 6 O at 1.81–2.17 Å; V has 4 O at 1.67–1.79 Å; Au has 2 O at 2.01–2.08 Å.

The relaxation of S28 on the coarser k-mesh, printed by the script:
step   energy/eV  volume/Å³  force/(eV/Å)  pressure/GPa  cycles
   1  -438.89751    267.783        0.5191         0.884      12
   2  -438.88369    273.154        0.5094         -0.22      13
   3  -438.92908    267.489        0.1261         0.115      13
   4  -438.92967    267.496        0.0266         0.035      14
   5  -438.92996    267.677        0.0081         0.204      20
   6   -438.8334    273.693        0.7019          -1.5      14
   7  -438.92984    267.907        0.0176         -0.04      12

VASP's OSZICAR for S28, on the final 5×4×3 k-mesh:
       N       E                     dE             d eps       ncg     rms          rms(c)
DAV:   1    -0.441636370659E+03   -0.44164E+03   -0.12937E+01  8000   0.558E+01    0.532E+01
DAV:   2    -0.441464948983E+03    0.17142E+00   -0.81110E+00  7728   0.662E+01    0.358E+01
DAV:   3    -0.442798092998E+03   -0.13331E+01   -0.19975E+01  8040   0.106E+02    0.246E+01
DAV:   4    -0.439078559183E+03    0.37195E+01   -0.22668E+00  8384   0.306E+01    0.556E+00
DAV:   5    -0.438977681969E+03    0.10088E+00   -0.11569E+00  8288   0.165E+01    0.255E+00
DAV:   6    -0.438936081680E+03    0.41600E-01   -0.17178E-01  8256   0.572E+00    0.990E-01
DAV:   7    -0.438936745494E+03   -0.66381E-03   -0.15115E-02  8928   0.121E+00    0.709E-01
DAV:   8    -0.438937129056E+03   -0.38356E-03   -0.16194E-03  8672   0.442E-01    0.254E-01
DAV:   9    -0.438937103589E+03    0.25466E-04   -0.12225E-03  8680   0.553E-01    0.109E-01
DAV:  10    -0.438937054482E+03    0.49107E-04   -0.22326E-04  8072   0.187E-01    0.722E-02
DAV:  11    -0.438937045957E+03    0.85252E-05   -0.95408E-06  3976   0.446E-02    0.520E-02
DAV:  12    -0.438937034593E+03    0.11364E-04   -0.37717E-05  5264   0.107E-01    0.136E-02
DAV:  13    -0.438937038300E+03   -0.37070E-05   -0.48054E-05  6376   0.396E-02
   1 F= -.43893704E+03 E0= -.43893704E+03  d E =-.347104E-57

S39, as DFT relaxed it:
Pna21; a 5.867, b 17.117, c 5.026, α 90.0, β 90.0, γ 90.0
Ta 4a 0.418 0.816 0.300
V 4a 0.438 0.323 0.300
Au 4a 0.864 0.507 0.653
Au 4a 0.869 0.005 0.648
O 4a 0.885 0.391 0.689
O 4a 0.632 0.382 0.187
O 4a 0.122 0.758 0.474
O 4a 0.824 0.625 0.617
O 4a 0.851 0.128 0.598
O 4a 0.604 0.248 0.465
Ta has 5 O at 1.81–2.11 Å, not counting any longer bonds; V has 3 O at 1.63–1.81 Å, not counting any longer bonds; Au has 2 O at 2.00–2.13 Å.
These counts stop at a tight bond cutoff, and leave out longer Ta–O and V–O bonds that the coordinates give.

The relaxation of S39 on the coarser k-mesh, printed by the script:
step   energy/eV  volume/Å³  force/(eV/Å)  pressure/GPa  cycles
   1  -877.52143    498.478        0.3366         1.725      32
   2  -877.60479    505.762        0.1121        -0.223      15
   3  -877.60835    504.983        0.0532        -0.097      14
   4  -877.61057    504.757        0.0042         0.038      15

VASP's OSZICAR for S39, on the final 5×4×2 k-mesh:
       N       E                     dE             d eps       ncg     rms          rms(c)
DAV:   1    -0.885906723770E+03   -0.88591E+03   -0.22272E+01 16136   0.587E+01    0.817E+01
DAV:   2    -0.892595148381E+03   -0.66884E+01   -0.21249E+01 16752   0.733E+01    0.718E+01
DAV:   3    -0.893480465726E+03   -0.88532E+00   -0.47744E+01 13584   0.187E+02    0.479E+01
DAV:   4    -0.892763168831E+03    0.71730E+00   -0.21800E+01 16896   0.234E+01    0.298E+01
DAV:   5    -0.880763991094E+03    0.11999E+02   -0.48306E+00 15840   0.369E+01    0.132E+01
DAV:   6    -0.879476671678E+03    0.12873E+01   -0.20151E+00 17024   0.111E+01    0.975E+00
DAV:   7    -0.878770592630E+03    0.70608E+00   -0.27439E-01 17712   0.598E+00    0.785E+00
DAV:   8    -0.877730416199E+03    0.10402E+01   -0.56849E-01 15960   0.147E+01    0.251E+00
DAV:   9    -0.877743016961E+03   -0.12601E-01   -0.82869E-01 17552   0.637E+00    0.139E+00
DAV:  10    -0.877762201730E+03   -0.19185E-01   -0.93015E-02 16224   0.484E+00    0.137E+00
DAV:  11    -0.877742843528E+03    0.19358E-01   -0.25680E-02 17360   0.295E+00    0.497E-01
DAV:  12    -0.877744252340E+03   -0.14088E-02   -0.91909E-03 17056   0.711E-01    0.437E-01
DAV:  13    -0.877744408825E+03   -0.15648E-03   -0.21292E-03 15992   0.374E-01    0.256E-01
DAV:  14    -0.877744949123E+03   -0.54030E-03   -0.79176E-04 14208   0.656E-01    0.245E-01
DAV:  15    -0.877744256987E+03    0.69214E-03   -0.81304E-04 16144   0.453E-01    0.578E-02
DAV:  16    -0.877744276349E+03   -0.19362E-04   -0.23579E-04 14016   0.116E-01    0.335E-02
DAV:  17    -0.877744279670E+03   -0.33212E-05   -0.19877E-05  7744   0.406E-02
   1 F= -.87774428E+03 E0= -.87774428E+03  d E =-.673757E-17

AuO, as DFT relaxed it:
C2/c; a 13.117, b 3.687, c 5.620, α 90.0, β 113.9, γ 90.0
Au 4a 0.000 0.000 0.000
Au 4c 0.250 0.250 0.000
O 8f 0.165 0.898 0.125
Au has 2 or 4 O at 2.02 Å.

The relaxation of AuO on the coarser k-mesh, printed by the script:
step   energy/eV  volume/Å³  force/(eV/Å)  pressure/GPa  cycles
   1  -221.57118    129.953        0.0287        -1.402       9
   2   -221.5992    127.348        0.0425        -0.221      11
   3  -221.61903    125.681        0.0386        -0.106      10
   4  -221.62546    124.196        0.0199         0.065      12

VASP's OSZICAR for AuO, on the final 9×7×6 k-mesh:
       N       E                     dE             d eps       ncg     rms          rms(c)
DAV:   1    -0.221646634383E+03   -0.22165E+03   -0.23603E+00 35024   0.207E+01    0.912E+00
DAV:   2    -0.221629670554E+03    0.16964E-01   -0.16577E-01 39200   0.854E+00    0.492E+00
DAV:   3    -0.221630577984E+03   -0.90743E-03   -0.41032E-02 39200   0.375E+00    0.265E+00
DAV:   4    -0.221630117604E+03    0.46038E-03   -0.83829E-03 41184   0.166E+00    0.144E-01
DAV:   5    -0.221630000833E+03    0.11677E-03   -0.12511E-03 38752   0.458E-01    0.838E-02
DAV:   6    -0.221629992832E+03    0.80010E-05   -0.27236E-04 41016   0.200E-01    0.866E-02
DAV:   7    -0.221630000073E+03   -0.72410E-05   -0.44279E-05 32840   0.132E-01    0.234E-02
DAV:   8    -0.221630000856E+03   -0.78298E-06   -0.57329E-06 16736   0.567E-02
   1 F= -.22163000E+03 E0= -.22162657E+03  d E =-.686720E-02

Au3O4, as DFT relaxed it:
P21/c; a 3.850, b 9.091, c 5.686, α 90.0, β 105.9, γ 90.0
Au 4e 0.221 0.638 0.448
Au 2d 0.500 0.000 0.500
O 4e 0.448 0.809 0.670
O 4e 0.045 0.547 0.729
Au has 4 O at 2.02–2.08 Å.

The relaxation of Au3O4 on the coarser k-mesh, printed by the script:
step   energy/eV  volume/Å³  force/(eV/Å)  pressure/GPa  cycles
   1  -344.09667    191.554        0.0407        -0.019      19
   2  -344.09735    191.388        0.0042         -0.01      13

VASP's OSZICAR for Au3O4, on the final 9×6×4 k-mesh:
       N       E                     dE             d eps       ncg     rms          rms(c)
DAV:   1     0.529771200261E+04    0.52977E+04   -0.81542E+04 35792   0.265E+03
DAV:   2     0.661617415618E+03   -0.46361E+04   -0.44513E+04 36416   0.128E+03
DAV:   3    -0.289411849516E+03   -0.95103E+03   -0.89475E+03 59924   0.743E+02
DAV:   4    -0.434373704097E+03   -0.14496E+03   -0.13721E+03 62408   0.322E+02
DAV:   5    -0.448556943639E+03   -0.14183E+02   -0.13697E+02 64256   0.113E+02
DAV:   6    -0.449649374469E+03   -0.10924E+01   -0.10686E+01 64136   0.285E+01    0.623E+01
DAV:   7    -0.347283124246E+03    0.10237E+03   -0.54492E+01 58984   0.981E+01    0.389E+01
DAV:   8    -0.343920065680E+03    0.33631E+01   -0.20955E+01 67200   0.478E+01    0.357E+01
DAV:   9    -0.344306824062E+03   -0.38676E+00   -0.16640E+00 61280   0.115E+01    0.330E+01
DAV:  10    -0.344096791490E+03    0.21003E+00   -0.47101E-01 60424   0.968E+00    0.192E+01
DAV:  11    -0.344112789192E+03   -0.15998E-01   -0.49756E-01 59336   0.744E+00    0.520E+00
DAV:  12    -0.344109793276E+03    0.29959E-02   -0.56161E-02 64992   0.275E+00    0.294E+00
DAV:  13    -0.344107508754E+03    0.22845E-02   -0.96945E-03 60152   0.913E-01    0.220E+00
DAV:  14    -0.344106893740E+03    0.61501E-03   -0.95611E-03 58640   0.745E-01    0.102E+00
DAV:  15    -0.344107433878E+03   -0.54014E-03   -0.15407E-03 63392   0.291E-01    0.575E-01
DAV:  16    -0.344107728404E+03   -0.29453E-03   -0.31720E-04 58464   0.228E-01    0.153E-01
DAV:  17    -0.344107744054E+03   -0.15650E-04   -0.26736E-05 41096   0.556E-02    0.904E-02
DAV:  18    -0.344107758592E+03   -0.14538E-04   -0.25927E-05 35328   0.542E-02    0.199E-02
DAV:  19    -0.344107759371E+03   -0.77855E-06   -0.47720E-06 21928   0.275E-02
   1 F= -.34410776E+03 E0= -.34409469E+03  d E =-.261358E-01  mag=     1.1341

V2AuO6, as DFT relaxed it:
P-1; a 3.610, b 4.979, c 6.616, α 67.9, β 83.8, γ 69.8
V 2i 0.151 0.639 0.631
Au 1a 0.000 0.000 0.000
O 2i 0.995 0.963 0.699
O 2i 0.229 0.356 0.875
O 2i 0.322 0.384 0.436
V has 4 O at 1.67–1.88 Å; Au has 4 O at 2.07 Å.
These counts stop at a tight bond cutoff, and leave out longer V–O bonds that the coordinates give.

The relaxation of V2AuO6 on the coarser k-mesh, printed by the script:
step   energy/eV  volume/Å³  force/(eV/Å)  pressure/GPa  cycles
   1  -132.89268    125.229        0.6777        -2.173      27
   2  -132.91056    122.733        0.6518        -1.751      12
   3  -132.95949    118.507        0.3938         -0.63      14
   4  -132.97619    115.223        0.3195        -0.157      13
   5  -132.98056    116.175        0.1274         0.446      13
   6  -132.98691    116.393        0.1172         -0.03      12
   7  -132.99648    114.717        0.2259        -0.497      14
   8   -133.0015    112.101         0.469        -1.003      14
   9  -133.01288    111.401        0.3369        -0.786      14
  10  -133.04746     108.23        0.2583        -0.544      14
  11  -133.08094     104.13        0.9462         0.242      13
  12  -133.09386    102.083        0.8454          1.84      13
  13  -133.09918    105.037        0.6569         0.322      12
  14  -133.14514    103.801        0.2385          0.65      12
  15  -133.14474    103.754        0.4111         0.236      13
  16  -133.16399    104.055        0.1146        -0.121      13
  17  -133.16451    103.514        0.1203         0.573      14
  18  -133.16536    103.821        0.0582          0.01      13
  19  -133.16539    103.848        0.0583        -0.034      12
  20  -133.16592    103.797        0.0203         0.054      11
  21  -133.17652    103.797        0.1567        -0.162      12
  22  -133.18054    103.417         0.039        -0.057      11
  23  -133.18066    103.385        0.0036         0.058      12

VASP's OSZICAR for V2AuO6, on the final 10×8×6 k-mesh:
       N       E                     dE             d eps       ncg     rms          rms(c)
DAV:   1    -0.136814889712E+03   -0.13681E+03   -0.85650E+00 47704   0.794E+01    0.155E+01
DAV:   2    -0.138010103891E+03   -0.11952E+01   -0.22458E+01 49752   0.109E+02    0.261E+01
DAV:   3    -0.133475447861E+03    0.45347E+01   -0.70465E+00 49728   0.109E+02    0.450E+00
DAV:   4    -0.133307464190E+03    0.16798E+00   -0.94235E-01 50202   0.955E+00    0.322E+00
DAV:   5    -0.133267203317E+03    0.40261E-01   -0.52156E-02 50504   0.354E+00    0.263E+00
DAV:   6    -0.133193907065E+03    0.73296E-01   -0.84062E-02 48566   0.782E+00    0.937E-01
DAV:   7    -0.133202687639E+03   -0.87806E-02   -0.95430E-02 50768   0.684E+00    0.154E+00
DAV:   8    -0.133198937382E+03    0.37503E-02   -0.15595E-02 48440   0.149E+00    0.132E+00
DAV:   9    -0.133198419696E+03    0.51769E-03   -0.58448E-04 52432   0.288E-01    0.131E+00
DAV:  10    -0.133198640839E+03   -0.22114E-03   -0.68152E-05 53288   0.130E-01    0.132E+00
DAV:  11    -0.133191934241E+03    0.67066E-02   -0.41736E-03 48035   0.162E+00    0.954E-01
DAV:  12    -0.133186907247E+03    0.50270E-02   -0.12950E-02 47010   0.250E+00    0.380E-01
DAV:  13    -0.133186497845E+03    0.40940E-03   -0.12885E-03 50592   0.602E-01    0.308E-01
DAV:  14    -0.133186115389E+03    0.38246E-03   -0.44364E-04 52680   0.331E-01    0.218E-01
DAV:  15    -0.133185832615E+03    0.28277E-03   -0.83921E-04 49880   0.477E-01    0.131E-01
DAV:  16    -0.133185766966E+03    0.65649E-04   -0.38036E-04 51528   0.230E-01    0.575E-02
DAV:  17    -0.133185753469E+03    0.13496E-04   -0.86056E-05 49744   0.208E-01    0.218E-02
DAV:  18    -0.133185753332E+03    0.13754E-06   -0.18571E-05 38000   0.620E-02
   1 F= -.13318575E+03 E0= -.13318066E+03  d E =-.101818E-01

VO3, as DFT relaxed it:
C2/m; a 11.618, b 3.591, c 10.422, α 90.0, β 94.2, γ 90.0
V 4i 0.925 0.000 0.851
V 4i 0.716 0.500 0.849
O 4i 0.888 0.500 0.881
O 4i 0.574 0.500 0.909
O 4i 0.753 0.000 0.889
O 4i 0.927 0.000 0.701
O 4i 0.695 0.500 0.699
O 4i 0.549 0.000 0.524
V has 2 O at 1.56–1.81 Å, not counting any longer bonds; O–O contacts of 1.21 Å.
These counts stop at a tight bond cutoff, and leave out longer V–O bonds that the coordinates give.

The relaxation of VO3 on the coarser k-mesh, printed by the script:
step   energy/eV  volume/Å³  force/(eV/Å)  pressure/GPa  cycles
   1  -166.77257    260.255        1.1827        -3.096       5
   2  -166.79657    255.058        1.1259         -2.84      21
   3  -166.82736    250.006        0.9958        -2.529      22
   4  -166.85887    245.003        0.8268        -2.129      19
   5  -166.88949    239.994        0.7586        -1.603      22
   6  -166.91655    234.904        0.6532        -0.947      25
   7  -166.93772    229.763         0.434        -0.114      19
   8  -166.94765    224.335        0.4013          0.88      17
   9  -166.95302    224.666        0.3392         0.599      18
  10  -166.96033    224.163        0.6343         0.032      18
  11  -166.95197    224.095        1.3293        -0.058      20
  12  -166.97267    221.542        0.4183        -0.076      15
  13  -166.97737    219.622         0.134         0.167      18
  14  -166.97801    218.808        0.3155         0.019      16
  15  -166.97964    218.981        0.1196         0.173      12
  16  -166.98028    218.953        0.0446         0.068      14
  17  -166.98127    216.653         0.037         0.034      13
  18  -166.98184    216.977        0.0617        -0.084      14
  19  -166.98189    216.832        0.0213        -0.059      17

VASP's OSZICAR for VO3, on the final 7×4×3 k-mesh:
       N       E                     dE             d eps       ncg     rms          rms(c)
DAV:   1     0.323257039430E+04    0.32326E+04   -0.59456E+04 15972   0.196E+03
DAV:   2     0.492698932397E+03   -0.27399E+04   -0.26221E+04 22036   0.118E+03
DAV:   3    -0.142319171592E+03   -0.63502E+03   -0.58779E+03 27550   0.646E+02
DAV:   4    -0.255390834596E+03   -0.11307E+03   -0.10801E+03 27368   0.304E+02
DAV:   5    -0.269585373197E+03   -0.14195E+02   -0.13915E+02 27768   0.950E+01
DAV:   6    -0.271484720349E+03   -0.18993E+01   -0.18702E+01 27464   0.331E+01    0.522E+01
DAV:   7    -0.171436547476E+03    0.10005E+03   -0.45421E+01 25696   0.120E+02    0.268E+01
DAV:   8    -0.173674228994E+03   -0.22377E+01   -0.76677E+01 27176   0.111E+02    0.376E+01
DAV:   9    -0.179352760067E+03   -0.56785E+01   -0.95508E+00 27352   0.303E+01    0.430E+01
DAV:  10    -0.181371401661E+03   -0.20186E+01   -0.18097E+00 26496   0.169E+01    0.472E+01
DAV:  11    -0.170947576976E+03    0.10424E+02   -0.25000E+01 25752   0.614E+01    0.288E+01
DAV:  12    -0.168992516337E+03    0.19551E+01   -0.10137E+01 27616   0.314E+01    0.291E+01
DAV:  13    -0.168901255746E+03    0.91261E-01   -0.16169E+00 26333   0.204E+01    0.278E+01
DAV:  14    -0.168214025831E+03    0.68723E+00   -0.23876E+00 27096   0.169E+01    0.266E+01
DAV:  15    -0.166778116978E+03    0.14359E+01   -0.62049E+00 27016   0.187E+01    0.193E+01
DAV:  16    -0.167835153206E+03   -0.10570E+01   -0.10435E+00 27416   0.112E+01    0.181E+01
DAV:  17    -0.167068426003E+03    0.76673E+00   -0.13505E+00 27472   0.960E+00    0.163E+01
DAV:  18    -0.165924974983E+03    0.11435E+01   -0.10252E+00 27840   0.849E+00    0.158E+01
DAV:  19    -0.165796438328E+03    0.12854E+00   -0.20255E-01 26880   0.742E+00    0.150E+01
DAV:  20    -0.165626612968E+03    0.16983E+00   -0.53284E-02 26816   0.324E+00    0.156E+01
DAV:  21    -0.165868552366E+03   -0.24194E+00   -0.18141E-01 26320   0.369E+00    0.137E+01
DAV:  22    -0.166194039350E+03   -0.32549E+00   -0.16590E-01 26632   0.311E+00    0.121E+01
DAV:  23    -0.166496179238E+03   -0.30214E+00   -0.63668E-02 28032   0.267E+00    0.113E+01
DAV:  24    -0.166759301368E+03   -0.26312E+00   -0.27913E-01 26560   0.436E+00    0.817E+00
DAV:  25    -0.166904761047E+03   -0.14546E+00   -0.60887E-01 27344   0.592E+00    0.417E+00
DAV:  26    -0.166974599167E+03   -0.69838E-01   -0.99598E-02 27576   0.271E+00    0.292E+00
DAV:  27    -0.166970691236E+03    0.39079E-02   -0.97451E-02 27400   0.274E+00    0.162E+00
DAV:  28    -0.166975454995E+03   -0.47638E-02   -0.13592E-02 27712   0.106E+00    0.131E+00
DAV:  29    -0.166982220102E+03   -0.67651E-02   -0.88309E-03 26776   0.847E-01    0.777E-01
DAV:  30    -0.166982726811E+03   -0.50671E-03   -0.24850E-03 28536   0.470E-01    0.581E-01
DAV:  31    -0.166982274416E+03    0.45240E-03   -0.13972E-03 26696   0.525E-01    0.365E-01
DAV:  32    -0.166981872234E+03    0.40218E-03   -0.29993E-04 28312   0.256E-01    0.304E-01
DAV:  33    -0.166981565252E+03    0.30698E-03   -0.46651E-04 24960   0.262E-01    0.217E-01
DAV:  34    -0.166981294333E+03    0.27092E-03   -0.25837E-04 26480   0.224E-01    0.181E-01
DAV:  35    -0.166981057892E+03    0.23644E-03   -0.20139E-04 22552   0.189E-01    0.142E-01
DAV:  36    -0.166981003739E+03    0.54153E-04   -0.45029E-05 19712   0.615E-02    0.135E-01
DAV:  37    -0.166981011631E+03   -0.78914E-05   -0.27862E-06  9143   0.330E-02    0.134E-01
DAV:  38    -0.166980928212E+03    0.83419E-04   -0.14742E-05 11397   0.405E-02    0.128E-01
DAV:  39    -0.166980758298E+03    0.16991E-03   -0.13395E-04 22984   0.788E-02    0.107E-01
DAV:  40    -0.166980691009E+03    0.67289E-04   -0.57211E-05 18254   0.640E-02    0.901E-02
DAV:  41    -0.166980661846E+03    0.29163E-04   -0.89273E-06 10145   0.490E-02    0.767E-02
DAV:  42    -0.166980558597E+03    0.10325E-03   -0.56680E-05 17961   0.796E-02    0.558E-02
DAV:  43    -0.166980506214E+03    0.52382E-04   -0.57925E-05 17979   0.656E-02    0.406E-02
DAV:  44    -0.166980496786E+03    0.94283E-05   -0.98489E-06 12482   0.383E-02    0.397E-02
DAV:  45    -0.166980456720E+03    0.40066E-04   -0.40201E-05 16992   0.467E-02    0.306E-02
DAV:  46    -0.166980430668E+03    0.26052E-04   -0.29690E-05 14727   0.452E-02    0.190E-02
DAV:  47    -0.166980423340E+03    0.73283E-05   -0.11566E-05 12936   0.321E-02    0.142E-02
DAV:  48    -0.166980415313E+03    0.80269E-05   -0.17027E-05 11930   0.364E-02    0.813E-03
DAV:  49    -0.166980414551E+03    0.76184E-06   -0.10364E-05 10846   0.285E-02
   1 F= -.16698041E+03 E0= -.16698041E+03  d E =-.924036E-12  mag=    -2.0002

V3O7, as DFT relaxed it:
C2/c; a 21.819, b 3.649, c 18.150, α 90.0, β 96.4, γ 90.0
V 8f 0.532 0.247 0.445
V 8f 0.805 0.183 0.561
V 8f 0.838 0.254 0.746
V 4e 0.000 0.190 0.750
V 8f 0.831 0.244 0.377
O 8f 0.606 0.255 0.434
O 8f 0.995 0.751 0.359
O 8f 0.671 0.254 0.731
O 8f 0.787 0.254 0.453
O 8f 0.792 0.747 0.166
O 8f 0.818 0.746 0.348
O 8f 0.589 0.249 0.270
O 4e 0.000 0.256 0.250
O 8f 0.693 0.237 0.937
O 8f 0.600 0.257 0.588
O 8f 0.975 0.750 0.525
V has 1 to 5 O at 1.57–1.95 Å, not counting any longer bonds.
These counts stop at a tight bond cutoff, and leave out longer V–O bonds that the coordinates give.

The relaxation of V3O7 on the coarser k-mesh, printed by the script:
step   energy/eV  volume/Å³  force/(eV/Å)  pressure/GPa  cycles
   1  -679.24173    767.899        1.8345        -7.896      28
   2  -679.56118    754.209        1.8282        -6.998      15
   3  -679.98815    742.363        1.4442        -4.794      13
   4  -680.29967    729.867        0.6077         -2.22      13
   5  -680.38117      717.3        0.0796          0.22      13
   6  -680.38869    718.352        0.0634         0.128      13
   7  -680.39006    718.786        0.0342        -0.132      12
   8  -680.39017    718.023        0.0229        -0.035      12

VASP's OSZICAR for V3O7, on the final 7×2×2 k-mesh:
       N       E                     dE             d eps       ncg     rms          rms(c)
DAV:   1    -0.680433673410E+03   -0.68043E+03   -0.49432E-04 27250   0.972E-02    0.181E-02
DAV:   2    -0.680433675643E+03   -0.22332E-05   -0.45490E-05 16900   0.503E-02    0.140E-02
DAV:   3    -0.680433676545E+03   -0.90226E-06   -0.42469E-05 18960   0.333E-02    0.857E-03
DAV:   4    -0.680433677126E+03   -0.58069E-06   -0.96927E-06 16640   0.324E-02    0.750E-03
DAV:   5    -0.680433676933E+03    0.19284E-06   -0.60050E-06 16160   0.230E-02
   1 F= -.68043368E+03 E0= -.68043368E+03  d E =-.696628E-13  mag=     6.0000

Ta2O5, as DFT relaxed it:
C2/c; a 12.797, b 4.845, c 5.511, α 90.0, β 104.3, γ 90.0
Ta 8f 0.140 0.246 0.764
O 8f 0.295 0.427 0.872
O 4e 0.000 0.903 0.250
O 8f 0.391 0.942 0.031
Ta has 6 O at 1.84–2.14 Å.

The relaxation of Ta2O5 on the coarser k-mesh, printed by the script:
step   energy/eV  volume/Å³  force/(eV/Å)  pressure/GPa  cycles
   1  -304.37707    167.704        0.1589        -0.844       7
   2  -304.39334    165.402        0.0249        -0.027      10
   3  -304.39358    165.517         0.003         0.084      11

VASP's OSZICAR for Ta2O5, on the final 5×5×4 k-mesh:
       N       E                     dE             d eps       ncg     rms          rms(c)
DAV:   1    -0.304463486441E+03   -0.30446E+03   -0.48185E+00 10052   0.172E+01    0.823E+01
DAV:   2    -0.304393637651E+03    0.69849E-01   -0.28850E-01 11668   0.474E+00    0.505E+01
DAV:   3    -0.304398763312E+03   -0.51257E-02   -0.45127E-02 11772   0.228E+00    0.339E+00
DAV:   4    -0.304395357745E+03    0.34056E-02   -0.80380E-03 12052   0.894E-01    0.570E-01
DAV:   5    -0.304395492848E+03   -0.13510E-03   -0.16869E-03 11236   0.251E-01    0.229E-01
DAV:   6    -0.304395464659E+03    0.28189E-04   -0.14611E-04 10708   0.149E-01    0.747E-02
DAV:   7    -0.304395463802E+03    0.85666E-06   -0.19774E-05  7593   0.393E-02
   1 F= -.30439546E+03 E0= -.30439546E+03  d E =-.328653E-15
